# Local structure and the atoms' vibrations: PtPb3Cl10, polymorph S12

The nominal charges in PtPb3Cl10 are Pt +4, Pb +2 and Cl -1.

Local structure and the atoms' vibrations of polymorph S12: near contacts, from the learned potential's harmonic phonons
| Pair | Contacts in the primitive cell | Mean length (Å) | Static variance (Å²) | Thermal σ² at 20 K (Å²) | At 300 K | Range of lengths (Å) | Range of σ² at 300 K |
| --- | --- | --- | --- | --- | --- | --- | --- |
| Pt–Cl | 12 | 2.314 | 0.0001 | 0.0017 | 0.0026 | 2.300 to 2.327 | 0.0024 to 0.0027 |
| Pb–Cl | 50 | 3.064 | 0.0607 | 0.0053 | 0.0319 | 2.732 to 3.610 | 0.0104 to 0.0943 |

The atoms' vibrations in S12, where β is the reduced partition function ratio for a nominal isotope one unit heavier than the element's mean mass
| Element | Kinetic energy at 300 K (meV) | Mean force constant (N/m) | 1000 ln β per mass unit at 300 K | At 600 K |
| --- | --- | --- | --- | --- |
| Cl | 41.65 | 83 | 3.04 | 0.78 |
| Pt | 41.74 | 475 | 0.58 | 0.15 |
| Pb | 39.13 | 59 | 0.07 | 0.02 |

Limits and warnings
The motion is harmonic, so the peaks are symmetric. These values have no error bar of their own.
In S12 58% of the rms force at 600 K isn't harmonic, so its values at that temperature and above are rough.
For Pb in S12 50% of the rms force isn't harmonic at 300 K, so that element's motion is rough from there.
No separate long-range electric term is added to the phonons, so the splitting of longitudinal from transverse optical modes is missing at Γ and rough near it.

Wall time and hardware
The phonons, the pair distributions and the neutron spectra together, in the learned potential, for S12 (28 atoms in the cell): 13 s on one H100 and 20 CPU cores, both shared with up to five other calculations.
